# Ordering by a cluster expansion and Monte Carlo: Si3SnHgSe9

DFT here is VASP in r²SCAN+rVV10.

## The cells

The lattice of Si3SnHgSe9 (F3), in its primitive cell (Å, degrees and fractional coordinates), with the shared sites' fillings Si 0.75, Sn 0.25
P-1; a 6.503, b 8.047, c 15.084, α 81.0, β 85.9, γ 79.3
Se 0.913 0.475 0.223
Se 0.087 0.525 0.777
Se 0.171 0.296 0.569
Se 0.016 0.742 0.003
Se 0.829 0.704 0.431
Se 0.984 0.258 0.997
Se 0.650 0.429 0.661
Se 0.548 0.634 0.899
Se 0.350 0.571 0.339
Se 0.452 0.366 0.101
Se 0.071 0.032 0.793
Se 0.754 0.901 0.633
Se 0.473 0.846 0.118
Se 0.246 0.099 0.367
Se 0.735 0.235 0.443
Se 0.265 0.765 0.557
Se 0.929 0.968 0.207
Se 0.527 0.154 0.882
Si/Sn 0.368 0.305 0.432
Si/Sn 0.834 0.751 0.142
Si/Sn 0.632 0.695 0.568
Si/Sn 0.166 0.249 0.858
Si/Sn 0.711 0.507 0.356
Si/Sn 0.631 0.350 0.962
Si/Sn 0.289 0.493 0.644
Si/Sn 0.369 0.650 0.038
Hg 0.596 0.030 0.292
Hg 0.404 0.970 0.708

The last line of VASP's OSZICAR on the fine mesh, in eV for the primitive cell
F3-1, 28 atoms: 1 F= -.46496770E+03 E0= -.46496770E+03  d E =-.114310-102
O2, 28 atoms: 1 F= -.46488642E+03 E0= -.46488642E+03  d E =-.159249E-56
F3-6, 56 atoms: 1 F= -.92975176E+03 E0= -.92975176E+03  d E =-.281277E-17
O4, 28 atoms: 1 F= -.46487533E+03 E0= -.46487533E+03  d E =-.329757E-40
F3-37, 56 atoms: 1 F= -.92963105E+03 E0= -.92963105E+03  d E =-.517578E-34
O6, 28 atoms: 1 F= -.46473949E+03 E0= -.46473949E+03  d E =-.570610E-34
O7, 28 atoms: 1 F= -.46473427E+03 E0= -.46473427E+03  d E =-.365938E-54
O8, 28 atoms: 1 F= -.46473365E+03 E0= -.46473365E+03  d E =-.227282E-59
O9, 28 atoms: 1 F= -.46472781E+03 E0= -.46472781E+03  d E =-.170279E-80
F3-183, 56 atoms: 1 F= -.92945066E+03 E0= -.92945066E+03  d E =-.112183E-14
O11, 28 atoms: 1 F= -.46470686E+03 E0= -.46470686E+03  d E =-.464743E-79
O12, 28 atoms: 1 F= -.46470314E+03 E0= -.46470314E+03  d E =-.459265E-56
O13, 28 atoms: 1 F= -.46469944E+03 E0= -.46469944E+03  d E =-.686142E-28
O14, 28 atoms: 1 F= -.46469692E+03 E0= -.46469692E+03  d E =-.510939E-28
O15, 28 atoms: 1 F= -.46469308E+03 E0= -.46469308E+03  d E =-.382128E-48
O16, 28 atoms: 1 F= -.46464084E+03 E0= -.46464084E+03  d E =-.940426E-34
O17, 28 atoms: 1 F= -.46460568E+03 E0= -.46460568E+03  d E =-.826594E-42
O18, 28 atoms: 1 F= -.46460237E+03 E0= -.46460237E+03  d E =-.701079E-88
O19, 28 atoms: 1 F= -.46451986E+03 E0= -.46451986E+03  d E =-.111188E-43

Orderings in DFT, in meV per atom from the lowest. Those without an earlier name are named O with their rank
| Ordering | Atoms | Space group | Volume (Å³/atom) | Gap in r²SCAN+rVV10 (eV) | DFT | Predicted with it left out |
| --- | --- | --- | --- | --- | --- | --- |
| F3-1 | 28 | P-1 | 28.13 | 1.758 | 0.00 | 1.69 |
| O2 | 28 | P1 | 28.32 | 1.750 | 2.90 | 3.03 |
| F3-6 | 56 | P-1 | 28.18 | 1.927 | 3.28 | 3.15 |
| O4 | 28 | P-1 | 28.49 | 1.897 | 3.30 | 2.69 |
| F3-37 | 56 | P1 | 28.05 | 1.802 | 5.43 | 5.50 |
| O6 | 28 | P1 | 28.22 | 1.909 | 8.15 | 8.35 |
| O7 | 28 | P1 | 28.31 | 1.883 | 8.34 | 9.90 |
| O8 | 28 | P1 | 28.08 | 1.799 | 8.36 | 7.87 |
| O9 | 28 | P1 | 27.96 | 1.803 | 8.57 | 7.93 |
| F3-183 | 56 | P1 | 27.96 | 1.889 | 8.66 | 9.07 |
| O11 | 28 | P1 | 28.18 | 1.762 | 9.32 | 9.56 |
| O12 | 28 | P1 | 28.18 | 1.653 | 9.45 | 9.10 |
| O13 | 28 | P1 | 28.08 | 1.814 | 9.58 | 9.23 |
| O14 | 28 | P1 | 28.38 | 1.794 | 9.67 | 9.07 |
| O15 | 28 | P1 | 27.93 | 1.759 | 9.81 | 9.41 |
| O16 | 28 | P1 | 28.34 | 1.826 | 11.67 | 11.88 |
| O17 | 28 | P-1 | 28.16 | 1.687 | 12.93 | 13.93 |
| O18 | 28 | P1 | 27.97 | 1.868 | 13.05 | 13.24 |
| O19 | 28 | P1 | 28.09 | 1.800 | 15.99 | 15.46 |

## The lowest new orderings as DFT relaxed them

O2: a 6.578, b 8.212, c 15.127, α 80.4, β 85.8, γ 80.1
Se 0.897 0.495 0.229
Se 0.084 0.533 0.757
Se 0.188 0.302 0.564
Se 0.984 0.749 0.012
Se 0.817 0.700 0.431
Se 0.966 0.266 0.004
Se 0.640 0.445 0.657
Se 0.550 0.616 0.894
Se 0.354 0.563 0.339
Se 0.453 0.336 0.101
Se 0.076 0.003 0.792
Se 0.744 0.898 0.621
Se 0.485 0.857 0.131
Se 0.259 0.110 0.371
Se 0.733 0.249 0.441
Se 0.270 0.760 0.549
Se 0.938 0.964 0.212
Se 0.557 0.155 0.881
Si 0.379 0.307 0.431
Si 0.830 0.763 0.151
Si 0.622 0.698 0.564
Sn 0.169 0.246 0.855
Si 0.700 0.512 0.359
Si 0.632 0.344 0.964
Si 0.296 0.499 0.633
Sn 0.362 0.649 0.046
Hg 0.605 0.038 0.296
Hg 0.406 0.954 0.705
Energy 2.90 meV per atom.

O4: a 6.586, b 8.207, c 15.155, α 81.6, β 85.6, γ 80.3
Se 0.915 0.459 0.240
Se 0.085 0.542 0.760
Se 0.183 0.304 0.567
Se 0.043 0.736 0.995
Se 0.817 0.697 0.433
Se 0.956 0.265 0.005
Se 0.638 0.449 0.658
Se 0.558 0.628 0.901
Se 0.362 0.552 0.341
Se 0.442 0.372 0.098
Se 0.063 0.020 0.785
Se 0.742 0.898 0.624
Se 0.454 0.836 0.117
Se 0.258 0.103 0.375
Se 0.730 0.242 0.448
Se 0.270 0.759 0.551
Se 0.937 0.981 0.214
Se 0.546 0.165 0.883
Si 0.378 0.303 0.434
Sn 0.840 0.746 0.144
Si 0.622 0.698 0.565
Sn 0.160 0.255 0.855
Si 0.706 0.499 0.364
Si 0.627 0.355 0.965
Si 0.294 0.502 0.636
Si 0.373 0.646 0.035
Hg 0.599 0.041 0.294
Hg 0.401 0.960 0.705
Energy 3.30 meV per atom.

O6: a 6.518, b 8.068, c 15.429, α 81.4, β 84.8, γ 80.9
Se 0.916 0.488 0.226
Se 0.084 0.546 0.767
Se 0.148 0.300 0.584
Se 0.047 0.743 0.015
Se 0.822 0.699 0.430
Se 0.962 0.269 0.007
Se 0.632 0.442 0.653
Se 0.551 0.631 0.907
Se 0.363 0.582 0.327
Se 0.447 0.364 0.103
Se 0.071 0.008 0.795
Se 0.740 0.903 0.617
Se 0.503 0.836 0.117
Se 0.233 0.077 0.364
Se 0.747 0.245 0.431
Se 0.264 0.756 0.551
Se 0.931 0.968 0.207
Se 0.554 0.164 0.885
Sn 0.346 0.306 0.433
Si 0.850 0.752 0.146
Si 0.620 0.695 0.561
Sn 0.166 0.253 0.859
Si 0.707 0.511 0.352
Si 0.630 0.354 0.969
Si 0.282 0.502 0.642
Si 0.385 0.643 0.044
Hg 0.595 0.016 0.296
Hg 0.402 0.959 0.704
Energy 8.15 meV per atom.

O7: a 6.554, b 8.163, c 15.256, α 80.3, β 85.5, γ 80.6
Se 0.909 0.475 0.241
Se 0.097 0.507 0.768
Se 0.185 0.298 0.569
Se 0.983 0.738 0.993
Se 0.818 0.701 0.436
Se 0.970 0.255 0.982
Se 0.649 0.436 0.660
Se 0.563 0.626 0.883
Se 0.360 0.560 0.346
Se 0.471 0.348 0.091
Se 0.081 0.028 0.792
Se 0.754 0.891 0.627
Se 0.438 0.864 0.127
Se 0.259 0.104 0.378
Se 0.732 0.243 0.450
Se 0.273 0.753 0.560
Se 0.939 0.999 0.213
Se 0.512 0.160 0.878
Si 0.379 0.304 0.437
Sn 0.825 0.767 0.148
Si 0.628 0.693 0.570
Si 0.164 0.243 0.850
Si 0.706 0.506 0.367
Si 0.629 0.351 0.951
Si 0.302 0.488 0.641
Sn 0.359 0.659 0.030
Hg 0.602 0.052 0.297
Hg 0.413 0.966 0.705
Energy 8.34 meV per atom.

O8: a 6.531, b 8.092, c 15.332, α 80.3, β 85.1, γ 80.4
Se 0.915 0.497 0.229
Se 0.102 0.509 0.778
Se 0.150 0.297 0.584
Se 0.040 0.744 0.014
Se 0.814 0.703 0.433
Se 0.023 0.254 0.992
Se 0.638 0.432 0.655
Se 0.545 0.662 0.904
Se 0.360 0.588 0.328
Se 0.453 0.376 0.110
Se 0.066 0.029 0.797
Se 0.735 0.895 0.623
Se 0.498 0.846 0.116
Se 0.232 0.078 0.365
Se 0.746 0.246 0.432
Se 0.258 0.750 0.559
Se 0.922 0.980 0.203
Se 0.522 0.142 0.870
Sn 0.346 0.307 0.433
Si 0.845 0.761 0.145
Si 0.616 0.692 0.565
Si 0.175 0.237 0.854
Si 0.703 0.516 0.355
Sn 0.642 0.346 0.959
Si 0.287 0.489 0.646
Si 0.383 0.653 0.044
Hg 0.587 0.022 0.292
Hg 0.394 0.962 0.706
Energy 8.36 meV per atom.

O9: a 6.534, b 8.038, c 15.369, α 80.1, β 85.2, γ 80.4
Se 0.906 0.487 0.225
Se 0.094 0.502 0.771
Se 0.181 0.299 0.565
Se 0.024 0.743 0.013
Se 0.847 0.706 0.415
Se 0.011 0.253 0.989
Se 0.640 0.408 0.669
Se 0.528 0.663 0.904
Se 0.360 0.572 0.342
Se 0.439 0.373 0.110
Se 0.057 0.026 0.793
Se 0.755 0.920 0.639
Se 0.482 0.844 0.118
Se 0.254 0.108 0.376
Se 0.734 0.249 0.441
Se 0.253 0.754 0.564
Se 0.916 0.977 0.199
Se 0.508 0.133 0.875
Si 0.378 0.311 0.433
Si 0.831 0.756 0.143
Sn 0.654 0.693 0.566
Si 0.163 0.233 0.852
Si 0.710 0.511 0.353
Sn 0.629 0.344 0.959
Si 0.296 0.483 0.643
Si 0.368 0.653 0.043
Hg 0.588 0.040 0.289
Hg 0.392 0.970 0.704
Energy 8.57 meV per atom.

O11: a 6.521, b 8.151, c 15.278, α 80.5, β 84.9, γ 80.9
Se 0.921 0.496 0.208
Se 0.098 0.509 0.768
Se 0.183 0.294 0.569
Se 0.989 0.765 0.002
Se 0.834 0.728 0.445
Se 0.961 0.267 0.984
Se 0.652 0.430 0.657
Se 0.557 0.627 0.886
Se 0.339 0.555 0.345
Se 0.451 0.343 0.092
Se 0.062 0.035 0.794
Se 0.753 0.889 0.640
Se 0.486 0.858 0.128
Se 0.249 0.100 0.376
Se 0.730 0.222 0.447
Se 0.280 0.751 0.562
Se 0.935 0.965 0.211
Se 0.504 0.160 0.879
Si 0.375 0.298 0.434
Si 0.835 0.768 0.142
Si 0.633 0.695 0.576
Si 0.156 0.248 0.852
Sn 0.729 0.515 0.358
Si 0.619 0.352 0.953
Si 0.304 0.485 0.640
Sn 0.365 0.658 0.037
Hg 0.598 0.032 0.297
Hg 0.400 0.967 0.711
Energy 9.32 meV per atom.

O12: a 6.546, b 8.157, c 15.226, α 80.4, β 85.3, γ 80.3
Se 0.893 0.494 0.230
Se 0.072 0.510 0.789
Se 0.174 0.273 0.556
Se 0.988 0.736 0.011
Se 0.820 0.706 0.432
Se 0.964 0.243 0.992
Se 0.667 0.443 0.656
Se 0.562 0.621 0.893
Se 0.349 0.573 0.344
Se 0.459 0.335 0.099
Se 0.083 0.032 0.793
Se 0.760 0.897 0.625
Se 0.490 0.860 0.128
Se 0.258 0.116 0.358
Se 0.726 0.250 0.438
Se 0.277 0.782 0.554
Se 0.952 0.961 0.208
Se 0.510 0.159 0.882
Si 0.372 0.307 0.425
Si 0.834 0.760 0.149
Si 0.630 0.702 0.567
Si 0.159 0.241 0.860
Si 0.698 0.517 0.360
Si 0.625 0.344 0.959
Sn 0.277 0.487 0.641
Sn 0.368 0.651 0.044
Hg 0.614 0.042 0.289
Hg 0.419 0.968 0.708
Energy 9.45 meV per atom.

O13: a 6.529, b 7.995, c 15.465, α 81.3, β 84.8, γ 81.0
Se 0.924 0.464 0.239
Se 0.094 0.523 0.777
Se 0.146 0.298 0.587
Se 0.049 0.733 0.994
Se 0.822 0.700 0.436
Se 0.966 0.258 0.986
Se 0.637 0.431 0.659
Se 0.566 0.641 0.897
Se 0.370 0.583 0.332
Se 0.462 0.371 0.092
Se 0.076 0.036 0.795
Se 0.751 0.892 0.628
Se 0.460 0.847 0.109
Se 0.236 0.074 0.365
Se 0.740 0.241 0.443
Se 0.270 0.752 0.561
Se 0.936 0.995 0.210
Se 0.509 0.167 0.882
Sn 0.342 0.305 0.437
Sn 0.845 0.752 0.141
Si 0.626 0.690 0.568
Si 0.161 0.253 0.855
Si 0.710 0.505 0.361
Si 0.628 0.358 0.955
Si 0.288 0.493 0.648
Si 0.382 0.651 0.030
Hg 0.594 0.033 0.293
Hg 0.411 0.966 0.710
Energy 9.58 meV per atom.

O14: a 6.522, b 8.077, c 15.450, α 81.6, β 84.2, γ 82.0
Se 0.927 0.483 0.209
Se 0.088 0.537 0.758
Se 0.174 0.294 0.567
Se 0.051 0.758 0.009
Se 0.837 0.730 0.441
Se 0.948 0.275 0.004
Se 0.641 0.438 0.651
Se 0.553 0.633 0.904
Se 0.337 0.552 0.343
Se 0.430 0.369 0.098
Se 0.052 0.014 0.790
Se 0.749 0.898 0.636
Se 0.504 0.833 0.117
Se 0.236 0.097 0.373
Se 0.718 0.222 0.443
Se 0.282 0.756 0.554
Se 0.926 0.959 0.212
Se 0.540 0.164 0.884
Si 0.366 0.297 0.432
Si 0.851 0.752 0.141
Si 0.632 0.701 0.571
Sn 0.155 0.254 0.856
Sn 0.726 0.514 0.356
Si 0.619 0.357 0.965
Si 0.295 0.493 0.634
Si 0.382 0.648 0.040
Hg 0.583 0.024 0.294
Hg 0.396 0.959 0.710
Energy 9.67 meV per atom.

O15: a 6.478, b 7.987, c 15.518, α 81.3, β 84.7, γ 81.0
Se 0.919 0.483 0.218
Se 0.080 0.518 0.781
Se 0.142 0.299 0.585
Se 0.043 0.742 0.010
Se 0.858 0.702 0.415
Se 0.957 0.259 0.989
Se 0.627 0.413 0.669
Se 0.550 0.638 0.903
Se 0.372 0.588 0.331
Se 0.450 0.363 0.096
Se 0.069 0.029 0.799
Se 0.757 0.927 0.630
Se 0.500 0.837 0.114
Se 0.244 0.073 0.369
Se 0.756 0.247 0.430
Se 0.243 0.754 0.569
Se 0.932 0.971 0.200
Se 0.500 0.163 0.885
Sn 0.352 0.310 0.437
Si 0.849 0.752 0.141
Sn 0.647 0.691 0.562
Si 0.151 0.249 0.859
Si 0.721 0.510 0.347
Si 0.616 0.355 0.960
Si 0.278 0.490 0.653
Si 0.384 0.646 0.039
Hg 0.597 0.024 0.291
Hg 0.404 0.979 0.708
Energy 9.81 meV per atom.

O16: a 6.527, b 8.164, c 15.274, α 81.6, β 84.9, γ 81.0
Se 0.940 0.456 0.219
Se 0.096 0.519 0.770
Se 0.177 0.300 0.571
Se 0.047 0.746 0.986
Se 0.834 0.724 0.447
Se 0.954 0.269 0.984
Se 0.648 0.435 0.659
Se 0.560 0.640 0.893
Se 0.345 0.546 0.346
Se 0.446 0.377 0.089
Se 0.054 0.050 0.789
Se 0.749 0.891 0.643
Se 0.454 0.837 0.113
Se 0.247 0.094 0.380
Se 0.725 0.216 0.454
Se 0.278 0.753 0.563
Se 0.933 0.978 0.214
Se 0.497 0.172 0.879
Si 0.374 0.296 0.437
Sn 0.843 0.749 0.136
Si 0.632 0.696 0.577
Si 0.150 0.258 0.851
Sn 0.734 0.502 0.363
Si 0.616 0.363 0.952
Si 0.300 0.490 0.642
Si 0.375 0.652 0.027
Hg 0.596 0.028 0.300
Hg 0.394 0.975 0.709
Energy 11.67 meV per atom.

O17: a 6.488, b 8.083, c 15.415, α 81.4, β 84.1, γ 81.9
Se 0.926 0.481 0.210
Se 0.074 0.520 0.789
Se 0.160 0.267 0.557
Se 0.052 0.747 0.006
Se 0.840 0.734 0.443
Se 0.948 0.254 0.993
Se 0.665 0.439 0.653
Se 0.563 0.634 0.902
Se 0.335 0.562 0.347
Se 0.437 0.367 0.097
Se 0.061 0.047 0.792
Se 0.763 0.897 0.641
Se 0.506 0.833 0.114
Se 0.237 0.104 0.358
Se 0.714 0.221 0.441
Se 0.286 0.780 0.559
Se 0.939 0.953 0.208
Se 0.494 0.168 0.885
Si 0.363 0.296 0.425
Si 0.854 0.748 0.138
Si 0.637 0.705 0.574
Si 0.145 0.253 0.861
Sn 0.727 0.518 0.358
Si 0.613 0.355 0.961
Sn 0.273 0.483 0.641
Si 0.387 0.646 0.038
Hg 0.592 0.027 0.286
Hg 0.408 0.973 0.714
Energy 12.93 meV per atom.

O18: a 6.479, b 7.946, c 15.577, α 81.4, β 83.7, γ 82.6
Se 0.906 0.480 0.222
Se 0.067 0.517 0.793
Se 0.164 0.267 0.555
Se 0.048 0.735 0.012
Se 0.856 0.712 0.412
Se 0.941 0.244 0.994
Se 0.657 0.418 0.665
Se 0.558 0.633 0.907
Se 0.362 0.573 0.345
Se 0.435 0.359 0.100
Se 0.065 0.037 0.793
Se 0.772 0.931 0.637
Se 0.504 0.835 0.117
Se 0.249 0.106 0.359
Se 0.725 0.250 0.435
Se 0.257 0.780 0.560
Se 0.944 0.967 0.202
Se 0.486 0.161 0.889
Si 0.370 0.304 0.425
Si 0.850 0.748 0.143
Sn 0.655 0.704 0.563
Si 0.140 0.247 0.863
Si 0.713 0.513 0.352
Si 0.608 0.350 0.964
Sn 0.268 0.480 0.646
Si 0.385 0.642 0.043
Hg 0.600 0.038 0.283
Hg 0.414 0.980 0.711
Energy 13.05 meV per atom.

O19: a 6.502, b 8.065, c 15.424, α 81.6, β 85.1, γ 80.1
Se 0.931 0.478 0.200
Se 0.086 0.514 0.773
Se 0.176 0.299 0.569
Se 0.035 0.755 0.004
Se 0.856 0.726 0.423
Se 0.957 0.270 0.987
Se 0.640 0.409 0.671
Se 0.543 0.640 0.899
Se 0.338 0.558 0.347
Se 0.444 0.370 0.092
Se 0.065 0.036 0.797
Se 0.765 0.918 0.644
Se 0.489 0.835 0.114
Se 0.245 0.099 0.379
Se 0.729 0.222 0.447
Se 0.255 0.754 0.571
Se 0.917 0.962 0.203
Se 0.501 0.165 0.884
Si 0.373 0.302 0.437
Si 0.842 0.751 0.135
Sn 0.657 0.691 0.572
Si 0.151 0.252 0.856
Sn 0.733 0.503 0.347
Si 0.614 0.360 0.956
Si 0.294 0.486 0.647
Si 0.375 0.650 0.035
Hg 0.583 0.027 0.292
Hg 0.402 0.980 0.710
Energy 15.99 meV per atom.

## Every temperature

Canonical Monte Carlo (mchammer), cooling 16 boxes of 6×6×6 cells with 1728 shared sites, for about 160 kept sweeps at each temperature. Energies are from the lowest ordering in DFT, and ± is the standard error over the boxes. Vibrations are left out. The random limit has 9.47 meV per atom (± 0.66 over refits, for its height over the lowest ordering's fitted energy), and an entropy of 0.1607 k per atom, from which the rest is integrated. Its error grows on cooling, and can take it below zero
| T (K) | Energy (meV/atom) | Heat capacity (k per shared site) | Entropy (k/atom) | Free energy (meV/atom) |
| --- | --- | --- | --- | --- |
| 40000 | 9.36 ± 0.01 | 0.000 ± 0.000 | 0.1607 | −544.39 |
| 16000 | 9.22 ± 0.01 | 0.001 ± 0.000 | 0.1606 | −212.18 |
| 9000 | 9.06 ± 0.01 | 0.002 ± 0.000 | 0.1604 | −115.35 |
| 6000 | 8.86 ± 0.01 | 0.004 ± 0.000 | 0.1601 | −73.92 |
| 4000 | 8.57 ± 0.01 | 0.010 ± 0.000 | 0.1594 | −46.37 |
| 3000 | 8.27 ± 0.01 | 0.015 ± 0.001 | 0.1584 | −32.67 |
| 2400 | 7.96 ± 0.01 | 0.026 ± 0.001 | 0.1571 | −24.52 |
| 2000 | 7.69 ± 0.01 | 0.037 ± 0.001 | 0.1556 | −19.13 |
| 1700 | 7.35 ± 0.01 | 0.047 ± 0.002 | 0.1535 | −15.13 |
| 1450 | 7.02 ± 0.01 | 0.065 ± 0.003 | 0.1510 | −11.85 |
| 1200 | 6.54 ± 0.01 | 0.097 ± 0.003 | 0.1467 | −8.64 |
| 1050 | 6.14 ± 0.01 | 0.116 ± 0.004 | 0.1426 | −6.76 |
| 900 | 5.65 ± 0.01 | 0.145 ± 0.005 | 0.1367 | −4.96 |
| 780 | 5.13 ± 0.01 | 0.186 ± 0.008 | 0.1296 | −3.58 |
| 680 | 4.61 ± 0.01 | 0.236 ± 0.008 | 0.1212 | −2.49 |
| 600 | 4.08 ± 0.01 | 0.290 ± 0.010 | 0.1116 | −1.69 |
| 520 | 3.46 ± 0.01 | 0.380 ± 0.017 | 0.0986 | −0.96 |
| 501 | 3.28 ± 0.00 | 0.362 ± 0.010 | 0.0945 | −0.80 |
| 482 | 3.10 ± 0.00 | 0.371 ± 0.009 | 0.0903 | −0.65 |
| 462 | 2.90 ± 0.00 | 0.422 ± 0.013 | 0.0853 | −0.50 |
| 450 | 2.77 ± 0.00 | 0.408 ± 0.009 | 0.0822 | −0.41 |
| 424 | 2.50 ± 0.01 | 0.473 ± 0.016 | 0.0750 | −0.24 |
| 405 | 2.28 ± 0.01 | 0.454 ± 0.012 | 0.0688 | −0.12 |
| 390 | 2.10 ± 0.00 | 0.465 ± 0.014 | 0.0634 | −0.03 |
| 366 | 1.83 ± 0.01 | 0.444 ± 0.015 | 0.0551 | 0.09 |
| 347 | 1.61 ± 0.00 | 0.444 ± 0.008 | 0.0481 | 0.17 |
| 340 | 1.54 ± 0.00 | 0.462 ± 0.017 | 0.0455 | 0.20 |
| 327 | 1.38 ± 0.01 | 0.395 ± 0.025 | 0.0402 | 0.25 |
| 308 | 1.20 ± 0.01 | 0.378 ± 0.024 | 0.0335 | 0.31 |
| 300 | 1.12 ± 0.00 | 0.369 ± 0.018 | 0.0304 | 0.33 |
| 260 | 0.80 ± 0.01 | 0.250 ± 0.021 | 0.0172 | 0.42 |
| 225 | 0.60 ± 0.01 | 0.080 ± 0.013 | 0.0076 | 0.46 |
| 195 | 0.55 ± 0.01 | 0.027 ± 0.008 | 0.0044 | 0.47 |
| 170 | 0.51 ± 0.00 | 0.019 ± 0.008 | 0.0021 | 0.48 |
| 145 | 0.50 ± 0.00 | 0.009 ± 0.003 | 0.0011 | 0.48 |
| 125 | 0.49 ± 0.00 | 0.003 ± 0.002 | 0.0003 | 0.48 |
| 105 | 0.48 ± 0.00 | 0.001 ± 0.001 | 0.0000 | 0.48 |
| 90 | 0.48 ± 0.00 | 0.000 ± 0.000 | 0.0000 | 0.48 |
| 75 | 0.48 ± 0.00 | 0.000 ± 0.000 | 0.0000 | 0.48 |
| 62 | 0.48 ± 0.00 | 0.000 ± 0.000 | 0.0000 | 0.48 |
| 50 | 0.48 ± 0.00 | 0.000 ± 0.000 | −0.0002 | 0.48 |
| 40 | 0.48 ± 0.00 | 0.000 ± 0.000 | −0.0002 | 0.48 |

Order of Si/Sn in those boxes. α is the Warren–Cowley parameter of a shell, with its number of neighbours: negative where unlike neighbours are commoner than by chance. The strongest wave's share of the occupations' variance, and the correlation beyond a quarter of the box along each axis (a root mean square), are near 0 without long-range order. Both leave out the order that comes from each element's preference for kinds of site, which the next table has, so they are also 0 in a crystal that is fully ordered in that way
| T (K) | α at 3.02 Å (0.25) | α at 3.05 Å (0.5) | α at 3.63 Å (0.5) | α at 3.71 Å (0.5) | α at 3.72 Å (0.5) | Strongest wave | Far along a | Far along b | Far along c |
| --- | --- | --- | --- | --- | --- | --- | --- | --- | --- |
| 40000 | −0.001 | 0.012 | −0.002 | 0.007 | −0.013 | 0.020 | 0.03 | 0.03 | 0.03 |
| 16000 | −0.029 | 0.027 | 0.000 | 0.019 | −0.042 | 0.019 | 0.03 | 0.03 | 0.03 |
| 9000 | −0.052 | 0.046 | −0.003 | 0.028 | −0.065 | 0.019 | 0.02 | 0.02 | 0.03 |
| 6000 | −0.072 | 0.076 | −0.005 | 0.039 | −0.093 | 0.019 | 0.02 | 0.03 | 0.03 |
| 4000 | −0.100 | 0.104 | 0.000 | 0.071 | −0.144 | 0.020 | 0.03 | 0.03 | 0.03 |
| 3000 | −0.132 | 0.141 | 0.003 | 0.101 | −0.189 | 0.020 | 0.03 | 0.03 | 0.03 |
| 2400 | −0.166 | 0.181 | 0.001 | 0.134 | −0.244 | 0.020 | 0.03 | 0.03 | 0.02 |
| 2000 | −0.183 | 0.217 | −0.005 | 0.173 | −0.292 | 0.019 | 0.02 | 0.03 | 0.03 |
| 1700 | −0.207 | 0.268 | 0.007 | 0.211 | −0.348 | 0.020 | 0.02 | 0.03 | 0.03 |
| 1450 | −0.230 | 0.308 | 0.009 | 0.258 | −0.406 | 0.019 | 0.03 | 0.03 | 0.03 |
| 1200 | −0.252 | 0.372 | 0.016 | 0.326 | −0.485 | 0.019 | 0.03 | 0.03 | 0.03 |
| 1050 | −0.244 | 0.428 | 0.035 | 0.377 | −0.553 | 0.019 | 0.03 | 0.03 | 0.02 |
| 900 | −0.243 | 0.498 | 0.067 | 0.451 | −0.639 | 0.019 | 0.03 | 0.03 | 0.03 |
| 780 | −0.231 | 0.563 | 0.101 | 0.528 | −0.736 | 0.019 | 0.03 | 0.03 | 0.03 |
| 680 | −0.180 | 0.638 | 0.151 | 0.609 | −0.830 | 0.019 | 0.03 | 0.03 | 0.03 |
| 600 | −0.114 | 0.702 | 0.224 | 0.682 | −0.934 | 0.019 | 0.02 | 0.03 | 0.02 |
| 520 | 0.007 | 0.774 | 0.326 | 0.760 | −1.050 | 0.018 | 0.02 | 0.02 | 0.02 |
| 501 | 0.047 | 0.791 | 0.362 | 0.779 | −1.088 | 0.017 | 0.02 | 0.02 | 0.02 |
| 482 | 0.091 | 0.811 | 0.397 | 0.800 | −1.124 | 0.017 | 0.02 | 0.02 | 0.02 |
| 462 | 0.145 | 0.830 | 0.439 | 0.822 | −1.163 | 0.016 | 0.02 | 0.02 | 0.02 |
| 450 | 0.175 | 0.842 | 0.464 | 0.834 | −1.189 | 0.015 | 0.02 | 0.02 | 0.02 |
| 424 | 0.255 | 0.866 | 0.525 | 0.861 | −1.244 | 0.014 | 0.02 | 0.02 | 0.02 |
| 405 | 0.321 | 0.884 | 0.575 | 0.880 | −1.289 | 0.013 | 0.02 | 0.02 | 0.02 |
| 390 | 0.382 | 0.899 | 0.622 | 0.895 | −1.327 | 0.012 | 0.02 | 0.02 | 0.02 |
| 366 | 0.474 | 0.919 | 0.686 | 0.917 | −1.385 | 0.010 | 0.01 | 0.01 | 0.01 |
| 347 | 0.551 | 0.934 | 0.740 | 0.932 | −1.429 | 0.009 | 0.01 | 0.01 | 0.01 |
| 340 | 0.576 | 0.939 | 0.758 | 0.938 | −1.445 | 0.008 | 0.01 | 0.01 | 0.01 |
| 327 | 0.633 | 0.949 | 0.797 | 0.948 | −1.478 | 0.007 | 0.01 | 0.01 | 0.01 |
| 308 | 0.704 | 0.960 | 0.840 | 0.960 | −1.516 | 0.005 | 0.01 | 0.01 | 0.01 |
| 300 | 0.734 | 0.966 | 0.859 | 0.965 | −1.532 | 0.005 | 0.01 | 0.01 | 0.01 |
| 260 | 0.863 | 0.983 | 0.934 | 0.983 | −1.599 | 0.002 | 0.00 | 0.00 | 0.00 |
| 225 | 0.948 | 0.994 | 0.976 | 0.994 | −1.642 | 0.001 | 0.00 | 0.00 | 0.00 |
| 195 | 0.971 | 0.998 | 0.987 | 0.998 | −1.654 | 0.000 | 0.00 | 0.00 | 0.00 |
| 170 | 0.986 | 0.999 | 0.994 | 0.999 | −1.662 | 0.000 | 0.00 | 0.00 | 0.00 |
| 145 | 0.994 | 1.000 | 0.997 | 1.000 | −1.664 | 0.000 | 0.00 | 0.00 | 0.00 |
| 125 | 0.997 | 1.000 | 0.999 | 1.000 | −1.666 | 0.000 | 0.00 | 0.00 | 0.00 |
| 105 | 0.999 | 1.000 | 1.000 | 1.000 | −1.667 | 0.000 | 0.00 | 0.00 | 0.00 |
| 90 | 0.999 | 1.000 | 1.000 | 1.000 | −1.667 | 0.000 | 0.00 | 0.00 | 0.00 |
| 75 | 0.999 | 1.000 | 1.000 | 1.000 | −1.667 | 0.000 | 0.00 | 0.00 | 0.00 |
| 62 | 0.999 | 1.000 | 1.000 | 1.000 | −1.667 | 0.000 | 0.00 | 0.00 | 0.00 |
| 50 | 1.000 | 1.000 | 1.000 | 1.000 | −1.667 | 0.000 | 0.00 | 0.00 | 0.00 |
| 40 | 1.000 | 1.000 | 1.000 | 1.000 | −1.667 | 0.000 | 0.00 | 0.00 | 0.00 |

The three sizes side by side, as 4×4×2 / 6×6×2 / 6×6×6 cells, with about 2667 / 1948 / 160 kept sweeps at each temperature. A larger box whose energy stays above a smaller one's may have fallen out of equilibrium, and its entropy is then too high
| T (K) | Energy (meV/atom) | Heat capacity (k per shared site) | Strongest wave of Si/Sn |
| --- | --- | --- | --- |
| 40000 | 9.35 / 9.35 / 9.36 | 0.00 / 0.00 / 0.00 | 0.10 / 0.05 / 0.02 |
| 16000 | 9.23 / 9.23 / 9.22 | 0.00 / 0.00 / 0.00 | 0.10 / 0.05 / 0.02 |
| 9000 | 9.06 / 9.06 / 9.06 | 0.00 / 0.00 / 0.00 | 0.10 / 0.05 / 0.02 |
| 6000 | 8.86 / 8.86 / 8.86 | 0.00 / 0.00 / 0.00 | 0.10 / 0.05 / 0.02 |
| 4000 | 8.55 / 8.57 / 8.57 | 0.01 / 0.01 / 0.01 | 0.10 / 0.05 / 0.02 |
| 3000 | 8.25 / 8.28 / 8.27 | 0.02 / 0.02 / 0.02 | 0.10 / 0.05 / 0.02 |
| 2400 | 7.96 / 7.98 / 7.96 | 0.03 / 0.03 / 0.03 | 0.10 / 0.05 / 0.02 |
| 2000 | 7.66 / 7.67 / 7.69 | 0.04 / 0.04 / 0.04 | 0.10 / 0.05 / 0.02 |
| 1700 | 7.36 / 7.38 / 7.35 | 0.05 / 0.05 / 0.05 | 0.10 / 0.05 / 0.02 |
| 1450 | 7.00 / 7.01 / 7.02 | 0.07 / 0.07 / 0.07 | 0.10 / 0.05 / 0.02 |
| 1200 | 6.51 / 6.52 / 6.54 | 0.09 / 0.09 / 0.10 | 0.10 / 0.05 / 0.02 |
| 1050 | 6.13 / 6.14 / 6.14 | 0.12 / 0.11 / 0.12 | 0.10 / 0.05 / 0.02 |
| 900 | 5.64 / 5.64 / 5.65 | 0.15 / 0.15 / 0.15 | 0.10 / 0.05 / 0.02 |
| 780 | 5.12 / 5.13 / 5.13 | 0.19 / 0.19 / 0.19 | 0.10 / 0.05 / 0.02 |
| 680 | 4.59 / 4.60 / 4.61 | 0.25 / 0.24 / 0.24 | 0.09 / 0.05 / 0.02 |
| 600 | 4.06 / 4.08 / 4.08 | 0.30 / 0.29 / 0.29 | 0.09 / 0.05 / 0.02 |
| 520 | 3.42 / 3.44 / 3.46 | 0.36 / 0.35 / 0.38 | 0.08 / 0.04 / 0.02 |
| 501 | 3.25 / 3.27 / 3.28 | 0.38 / 0.37 / 0.36 | 0.08 / 0.04 / 0.02 |
| 482 | 3.07 / 3.09 / 3.10 | 0.40 / 0.40 / 0.37 | 0.08 / 0.04 / 0.02 |
| 462 | 2.86 / 2.88 / 2.90 | 0.42 / 0.42 / 0.42 | 0.07 / 0.04 / 0.02 |
| 450 | 2.73 / 2.77 / 2.77 | 0.44 / 0.44 / 0.41 | 0.07 / 0.04 / 0.02 |
| 424 | 2.46 / 2.48 / 2.50 | 0.46 / 0.45 / 0.47 | 0.06 / 0.03 / 0.01 |
| 405 | 2.24 / 2.26 / 2.28 | 0.47 / 0.47 / 0.45 | 0.06 / 0.03 / 0.01 |
| 390 | 2.09 / 2.08 / 2.10 | 0.48 / 0.47 / 0.47 | 0.05 / 0.03 / 0.01 |
| 366 | 1.78 / 1.81 / 1.83 | 0.49 / 0.47 / 0.44 | 0.04 / 0.02 / 0.01 |
| 347 | 1.55 / 1.59 / 1.61 | 0.47 / 0.46 / 0.44 | 0.03 / 0.02 / 0.01 |
| 340 | 1.47 / 1.51 / 1.54 | 0.46 / 0.45 / 0.46 | 0.03 / 0.02 / 0.01 |
| 327 | 1.32 / 1.37 / 1.38 | 0.42 / 0.44 / 0.40 | 0.03 / 0.02 / 0.01 |
| 308 | 1.13 / 1.17 / 1.20 | 0.39 / 0.40 / 0.38 | 0.02 / 0.01 / 0.01 |
| 300 | 1.05 / 1.09 / 1.12 | 0.40 / 0.36 / 0.37 | 0.02 / 0.01 / 0.00 |
| 260 | 0.74 / 0.76 / 0.80 | 0.26 / 0.26 / 0.25 | 0.01 / 0.00 / 0.00 |
| 225 | 0.55 / 0.59 / 0.60 | 0.10 / 0.14 / 0.08 | 0.00 / 0.00 / 0.00 |
| 195 | 0.50 / 0.51 / 0.55 | 0.04 / 0.05 / 0.03 | 0.00 / 0.00 / 0.00 |
| 170 | 0.49 / 0.49 / 0.51 | 0.01 / 0.02 / 0.02 | 0.00 / 0.00 / 0.00 |
| 145 | 0.48 / 0.48 / 0.50 | 0.00 / 0.00 / 0.01 | 0.00 / 0.00 / 0.00 |
| 125 | 0.48 / 0.48 / 0.49 | 0.00 / 0.00 / 0.00 | 0.00 / 0.00 / 0.00 |
| 105 | 0.48 / 0.48 / 0.48 | 0.00 / 0.00 / 0.00 | 0.00 / 0.00 / 0.00 |
| 90 | 0.48 / 0.48 / 0.48 | 0.00 / 0.00 / 0.00 | 0.00 / 0.00 / 0.00 |
| 75 | 0.48 / 0.48 / 0.48 | 0.00 / 0.00 / 0.00 | 0.00 / 0.00 / 0.00 |
| 62 | 0.48 / 0.48 / 0.48 | 0.00 / 0.00 / 0.00 | 0.00 / 0.00 / 0.00 |
| 50 | 0.48 / 0.48 / 0.48 | 0.00 / 0.00 / 0.00 | 0.00 / 0.00 / 0.00 |
| 40 | 0.48 / 0.48 / 0.48 | 0.00 / 0.00 / 0.00 | 0.00 / 0.00 / 0.00 |
